# Optical properties: Co12PbO19, polymorph S6

The nominal charges in Co12PbO19 are Co +3, Pb +2 and O -2.

Optical properties of Co12PbO19 in polymorph S6
Structure: S6 (P1), 64 atoms
Spins at the start: parallel, the lowest order found in this cell; U − J: Co 2.3 eV, as calculated in VASP for this composition, chosen within the range tried to match HSE06's moment
Moments at the end in S6 (P1), which didn't keep to the start (μB; no other start was run): O +0.39; Co +0.44, +2.40, +2.37, +2.36, +0.27, +2.68, +2.36, +1.82, +0.07, +2.81
No gap as relaxed, with no U and the relaxation's own spin order: S6 (P1)
Method: independent electrons in r²SCAN+rVV10+U, with an assumed damping of 0.1 eV
Left out: excitons, local fields (not in the ±; a field response has them), transitions that need a phonon, spin–orbit coupling in the spectrum, bands over 23 eV up, transitions within an open shell, off-diagonal parts between bands
Not reliable: VASP's plasma energy along an axis with only two k-points, where symmetry can cancel the velocity, and so the anisotropy and the infrared along it
Not in the ±: the smearing and the few k-points, which can lower or raise VASP's plasma energy, in other structures often by over 10%


VASP, squared plasma energy along x, y, z (eV²; no gap; filling smeared by 0.2 eV)
2×2×2: 0.000, 0.000, 0.000
3×3×2: 0.410, 0.295, 0.006
4×4×2: 0.253, 0.290, 0.006
mean without 2×2×2, where symmetry cancels every velocity: 0.331, 0.292, 0.006
no free electrons' plasma edge (ε₁ is already positive at 0.1 eV) along: x, y, z

First and highest prominent peaks of the mean ε₂ between bands from 0.3 to 10 eV
3.98 eV: 7.00
5.94 eV: 6.77

Colour of reflected daylight (CIELAB)
L* 56, a* -1, b* -6

Values (of the mean spectrum of three close k-meshes; ± is their scatter, and at least the last digit; the free electrons' part leaves out the 2×2×2 mesh; the count along a₃ wasn't varied)
Plasma energy of the free electrons, as a root mean square (eV): 0.46 ± 0.04
Greatest principal plasma energy (eV): 0.58 ± 0.07
Reflectance at 193 nm (%): 33.0 ± 0.8
Reflectance at 450 nm (%): 28.0 ± 0.4
Reflectance at 589 nm (%): 22.9 ± 0.4
Reflectance at 1550 nm (%): 29.5 ± 0.5



Wall time and hardware
r²SCAN+rVV10+U, self-consistent (for the spectrum), in VASP at 600 eV, 64 atoms of S6 (P1), 13 k-points, 405 bands: 6988 s on 60 CPU cores (Intel(R) Xeon(R) Processor)
r²SCAN+rVV10+U, dielectric function at the held density (for the spectrum), in VASP at 600 eV, 64 atoms of S6 (P1), 8 k-points, 540 bands: 761 s on 60 CPU cores (Intel(R) Xeon(R) Processor)
r²SCAN+rVV10+U, dielectric function at the held density (for the spectrum), in VASP at 600 eV, 64 atoms of S6 (P1), 10 k-points, 540 bands: 1280 s on 60 CPU cores (Intel(R) Xeon(R) Processor)
r²SCAN+rVV10+U, dielectric function at the held density (for the spectrum), in VASP at 600 eV, 64 atoms of S6 (P1), 20 k-points, 540 bands: 2933 s on 60 CPU cores (Intel(R) Xeon(R) Processor)

Further known sources of error: the limited number of empty bands.
